# Tests for magnetic moments: Er3Al4O4F13

The nominal charges in Er3Al4O4F13 are Er +3, Al +3, O -2 and F -1.

Our DFT code, spin-polarised r²SCAN+U with U in eV of Er 2.86 (matched to HSE06), polymorph S2, seeded moments: free atoms (some lines and columns)
Crystal: 48 atoms, lattice volume = 581.914 Å³
Starting moments: Σ|m| = 18 μB on 6 of 48 sites
SCF iter   1: F=-87261.706656 eV  dr2=1.62e4  M=2.359 μB ∫|m|=2.831 μB
SCF iter   2: F=-97213.195029 eV  dr2=5.57e3  M=11.949 μB ∫|m|=15.366 μB
SCF iter  36: F=-102609.554478 eV  dr2=3.72e0  M=18.000 μB ∫|m|=18.184 μB
SCF iter  70: F=-102612.567099 eV  dr2=1.00e-6  M=18.000 μB ∫|m|=18.213 μB
SCF converged after 70 iterations
Magnetization: 18.0000 μB (202.0000 up, 184.0000 down)
Absolute magnetization: 18.1788 μB (∫|ρ↑−ρ↓|, with the PAW one-centre terms)
E sigma→0 (E₀):  -102612.567099 eV

Our DFT code, spin-polarised r²SCAN+U with U in eV of Er 2.86 (matched to HSE06), polymorph S2, seeded moments: nominal charges (some lines and columns)
Crystal: 48 atoms, lattice volume = 581.914 Å³
Starting moments: Σ|m| = 17.1 μB on 6 of 48 sites
SCF iter   1: dr2=1.62e4  M=2.246 μB ∫|m|=2.707 μB
SCF iter   2: dr2=5.41e3  M=9.785 μB ∫|m|=10.698 μB
SCF iter  12: F=-102609.096873 eV  dr2=2.41e0  M=18.000 μB ∫|m|=18.239 μB
SCF iter  22: F=-102612.657783 eV  dr2=5.18e-8  M=18.000 μB ∫|m|=18.200 μB
SCF converged after 22 iterations
Magnetization: 18.0000 μB (202.0000 up, 184.0000 down)
Absolute magnetization: 18.1652 μB (∫|ρ↑−ρ↓|, with the PAW one-centre terms)
E sigma→0 (E₀):  -102612.657783 eV

Our DFT code, spin-polarised r²SCAN+U with U in eV of Er 2.86 (matched to HSE06), polymorph S2, seeded moments: last state (some lines and columns)
Crystal: 48 atoms, lattice volume = 581.914 Å³
Starting moments: Σ|m| = 17.71 μB on 6 of 48 sites
SCF iter   1: dr2=1.62e4  M=2.324 μB ∫|m|=2.790 μB
SCF iter   2: dr2=5.41e3  M=10.879 μB ∫|m|=11.483 μB
SCF iter  15: F=-102611.054154 eV  dr2=3.28e0  M=18.000 μB ∫|m|=18.176 μB
SCF iter  28: F=-102612.614172 eV  dr2=1.53e-6  M=18.000 μB ∫|m|=18.206 μB
SCF converged after 28 iterations
Magnetization: 18.0000 μB (202.0000 up, 184.0000 down)
Absolute magnetization: 18.1719 μB (∫|ρ↑−ρ↓|, with the PAW one-centre terms)
E sigma→0 (E₀):  -102612.614172 eV

Our DFT code, spin-polarised r²SCAN+U with U in eV of Er 2.86 (matched to HSE06), polymorph S26, seeded moments: free atoms (some lines and columns)
Crystal: 24 atoms, lattice volume = 310.574 Å³
Starting moments: Σ|m| = 9 μB on 3 of 24 sites
SCF iter   1: F=-50411.002126 eV  dr2=9.87e2  M=0.428 μB ∫|m|=1.483 μB
SCF iter   2: F=-50870.204987 eV  dr2=3.75e2  M=9.000 μB ∫|m|=9.373 μB
SCF iter  22: F=-51095.514839 eV  dr2=1.86e2  M=9.000 μB ∫|m|=9.068 μB
SCF iter  42: F=-51304.224508 eV  dr2=3.48e-8  M=7.000 μB ∫|m|=7.265 μB
SCF converged after 42 iterations
Magnetization: 7.0000 μB (100.0000 up, 93.0000 down)
Absolute magnetization: 7.9406 μB (∫|ρ↑−ρ↓|, with the PAW one-centre terms)
E sigma→0 (E₀):  -51304.224508 eV

Our DFT code, spin-polarised r²SCAN+U with U in eV of Er 2.86 (matched to HSE06), polymorph S26, seeded moments: nominal charges (some lines and columns)
Crystal: 24 atoms, lattice volume = 310.574 Å³
Starting moments: Σ|m| = 8.55 μB on 3 of 24 sites
SCF iter   1: dr2=9.86e2  M=0.407 μB ∫|m|=1.409 μB
SCF iter   2: dr2=1.47e2  M=9.000 μB ∫|m|=9.263 μB
SCF iter   9: dr2=4.99e0  M=9.000 μB ∫|m|=9.126 μB
SCF iter  16: F=-51306.144314 eV  dr2=2.91e-7  M=9.000 μB ∫|m|=9.084 μB
SCF converged after 16 iterations
Magnetization: 9.0000 μB (101.0000 up, 92.0000 down)
Absolute magnetization: 9.0670 μB (∫|ρ↑−ρ↓|, with the PAW one-centre terms)
E sigma→0 (E₀):  -51306.144314 eV

Our DFT code, spin-polarised r²SCAN+U with U in eV of Er 2.86 (matched to HSE06), polymorph S26, seeded moments: last state (some lines and columns)
Crystal: 24 atoms, lattice volume = 310.574 Å³
Starting moments: Σ|m| = 8.85 μB on 3 of 24 sites
SCF iter   1: dr2=9.90e2  M=0.422 μB ∫|m|=1.456 μB
SCF iter   2: dr2=1.35e2  M=9.000 μB ∫|m|=9.350 μB
SCF iter  13: F=-51306.069537 eV  dr2=1.59e-1  M=9.000 μB ∫|m|=9.076 μB
SCF iter  24: F=-51306.144309 eV  dr2=1.43e-5  M=9.000 μB ∫|m|=9.084 μB
SCF converged after 24 iterations
Magnetization: 9.0000 μB (101.0000 up, 92.0000 down)
Absolute magnetization: 9.0669 μB (∫|ρ↑−ρ↓|, with the PAW one-centre terms)
E sigma→0 (E₀):  -51306.144309 eV

Our DFT code, spin-polarised r²SCAN+U with U in eV of Er 2.87 (matched to HSE06), polymorph F2 (state F2-1), seeded moments: free atoms (some lines and columns)
Crystal: 24 atoms, lattice volume = 272.942 Å³
Starting moments: Σ|m| = 9 μB on 3 of 24 sites
SCF iter   1: F=-50609.038614 eV  dr2=7.63e2  M=0.288 μB ∫|m|=1.029 μB
SCF iter   2: F=-50883.928089 eV  dr2=3.54e2  M=9.000 μB ∫|m|=9.282 μB
SCF iter  12: F=-51214.569653 eV  dr2=7.25e1  M=9.000 μB ∫|m|=9.183 μB
SCF iter  22: F=-51306.404302 eV  dr2=5.88e-7  M=9.000 μB ∫|m|=9.086 μB
SCF converged after 22 iterations
Magnetization: 9.0000 μB (101.0000 up, 92.0000 down)
Absolute magnetization: 9.0687 μB (∫|ρ↑−ρ↓|, with the PAW one-centre terms)
E sigma→0 (E₀):  -51306.404302 eV

Our DFT code, spin-polarised r²SCAN+U with U in eV of Er 2.87 (matched to HSE06), polymorph F2 (state F2-1), seeded moments: nominal charges (some lines and columns)
Crystal: 24 atoms, lattice volume = 272.942 Å³
Starting moments: Σ|m| = 8.55 μB on 3 of 24 sites
SCF iter   1: dr2=7.63e2  M=0.276 μB ∫|m|=0.980 μB
SCF iter   2: dr2=4.95e1  M=9.000 μB ∫|m|=9.218 μB
SCF iter   9: dr2=3.19e-5  M=9.000 μB ∫|m|=9.065 μB
SCF iter  16: F=-51306.404306 eV  dr2=3.55e-8  M=9.000 μB ∫|m|=9.086 μB
SCF converged after 16 iterations
Magnetization: 9.0000 μB (101.0000 up, 92.0000 down)
Absolute magnetization: 9.0687 μB (∫|ρ↑−ρ↓|, with the PAW one-centre terms)
E sigma→0 (E₀):  -51306.404306 eV

Our DFT code, spin-polarised r²SCAN+U with U in eV of Er 2.87 (matched to HSE06), polymorph F2 (state F2-1), seeded moments: last state (some lines and columns)
Crystal: 24 atoms, lattice volume = 272.942 Å³
Starting moments: Σ|m| = 8.85 μB on 3 of 24 sites
SCF iter   1: dr2=7.66e2  M=0.285 μB ∫|m|=0.992 μB
SCF iter   2: dr2=4.97e1  M=9.000 μB ∫|m|=9.225 μB
SCF iter   9: dr2=1.40e-2  M=9.000 μB ∫|m|=9.079 μB
SCF iter  16: F=-51306.404302 eV  dr2=4.88e-6  M=9.000 μB ∫|m|=9.086 μB
SCF converged after 16 iterations
Magnetization: 9.0000 μB (101.0000 up, 92.0000 down)
Absolute magnetization: 9.0687 μB (∫|ρ↑−ρ↓|, with the PAW one-centre terms)
E sigma→0 (E₀):  -51306.404302 eV

Our DFT code, spin-polarised r²SCAN+U with U in eV of Er 2.86 (matched to HSE06), polymorph F3 (state F3-1), seeded moments: free atoms (some lines and columns)
Crystal: 48 atoms, lattice volume = 573.718 Å³
Starting moments: Σ|m| = 18 μB on 6 of 48 sites
SCF iter   1: F=-90835.694499 eV  dr2=1.24e4  M=2.896 μB ∫|m|=3.782 μB
SCF iter   2: F=-97288.653710 eV  dr2=4.91e3  M=5.780 μB ∫|m|=6.680 μB
SCF iter  16: F=-99534.770170 eV  dr2=2.72e3  M=8.665 μB ∫|m|=9.714 μB
SCF iter  30: F=-102612.315731 eV  dr2=2.32e-8  M=6.000 μB ∫|m|=18.187 μB
SCF converged after 30 iterations
Magnetization: 6.0000 μB (196.0000 up, 190.0000 down)
Absolute magnetization: 18.1529 μB (∫|ρ↑−ρ↓|, with the PAW one-centre terms)
E sigma→0 (E₀):  -102612.315731 eV

Our DFT code, spin-polarised r²SCAN+U with U in eV of Er 2.86 (matched to HSE06), polymorph F3 (state F3-1), seeded moments: nominal charges (some lines and columns)
Crystal: 48 atoms, lattice volume = 573.718 Å³
Starting moments: Σ|m| = 17.1 μB on 6 of 48 sites
SCF iter   1: dr2=1.24e4  M=2.771 μB ∫|m|=3.623 μB
SCF iter   2: dr2=4.89e3  M=11.591 μB ∫|m|=12.058 μB
SCF iter  11: F=-102593.827519 eV  dr2=1.68e1  M=18.000 μB ∫|m|=18.413 μB
SCF iter  21: F=-102612.319142 eV  dr2=4.77e-7  M=18.000 μB ∫|m|=18.191 μB
SCF converged after 21 iterations
Magnetization: 18.0000 μB (202.0000 up, 184.0000 down)
Absolute magnetization: 18.1565 μB (∫|ρ↑−ρ↓|, with the PAW one-centre terms)
E sigma→0 (E₀):  -102612.319142 eV

Our DFT code, spin-polarised r²SCAN+U with U in eV of Er 2.86 (matched to HSE06), polymorph F3 (state F3-1), seeded moments: last state (some lines and columns)
Crystal: 48 atoms, lattice volume = 573.718 Å³
Starting moments: Σ|m| = 17.7 μB on 6 of 48 sites
SCF iter   1: dr2=1.24e4  M=2.858 μB ∫|m|=3.734 μB
SCF iter   2: dr2=4.86e3  M=11.906 μB ∫|m|=12.436 μB
SCF iter  15: F=-102610.174673 eV  dr2=4.26e0  M=18.000 μB ∫|m|=18.231 μB
SCF iter  28: F=-102612.319133 eV  dr2=3.04e-6  M=18.000 μB ∫|m|=18.191 μB
SCF converged after 28 iterations
Magnetization: 18.0000 μB (202.0000 up, 184.0000 down)
Absolute magnetization: 18.1564 μB (∫|ρ↑−ρ↓|, with the PAW one-centre terms)
E sigma→0 (E₀):  -102612.319133 eV

Our DFT code, spin-polarised r²SCAN+U with U in eV of Er 2.86 (matched to HSE06), polymorph S10, seeded moments: free atoms (some lines and columns)
Crystal: 48 atoms, lattice volume = 588.268 Å³
Starting moments: Σ|m| = 18 μB on 6 of 48 sites
SCF iter   1: F=-85992.905881 eV  dr2=1.75e4  M=1.696 μB ∫|m|=2.241 μB
SCF iter   2: F=-96501.908927 eV  dr2=5.70e3  M=9.862 μB ∫|m|=10.700 μB
SCF iter  14: F=-101933.238931 eV  dr2=6.23e2  M=18.000 μB ∫|m|=18.312 μB
SCF iter  27: F=-102608.666373 eV  dr2=1.90e-7  M=4.000 μB ∫|m|=14.554 μB
SCF converged after 27 iterations
Magnetization: 4.0000 μB (195.0000 up, 191.0000 down)
Absolute magnetization: 15.8926 μB (∫|ρ↑−ρ↓|, with the PAW one-centre terms)
E sigma→0 (E₀):  -102608.666373 eV

Our DFT code, spin-polarised r²SCAN+U with U in eV of Er 2.86 (matched to HSE06), polymorph S10, seeded moments: nominal charges (some lines and columns)
Crystal: 48 atoms, lattice volume = 588.268 Å³
Starting moments: Σ|m| = 17.1 μB on 6 of 48 sites
SCF iter   1: dr2=1.75e4  M=1.632 μB ∫|m|=2.152 μB
SCF iter   2: dr2=5.42e3  M=10.551 μB ∫|m|=11.563 μB
SCF iter  14: F=-102352.862331 eV  dr2=2.36e2  M=18.000 μB ∫|m|=18.113 μB
SCF iter  26: F=-102612.508234 eV  dr2=1.67e-7  M=18.000 μB ∫|m|=18.200 μB
SCF converged after 26 iterations
Magnetization: 18.0000 μB (202.0000 up, 184.0000 down)
Absolute magnetization: 18.1659 μB (∫|ρ↑−ρ↓|, with the PAW one-centre terms)
E sigma→0 (E₀):  -102612.508234 eV

Our DFT code, spin-polarised r²SCAN+U with U in eV of Er 2.86 (matched to HSE06), polymorph S10, seeded moments: last state (some lines and columns)
Crystal: 48 atoms, lattice volume = 588.268 Å³
Starting moments: Σ|m| = 17.7 μB on 6 of 48 sites
SCF iter   1: dr2=1.75e4  M=1.666 μB ∫|m|=2.204 μB
SCF iter   2: dr2=5.41e3  M=10.919 μB ∫|m|=11.821 μB
SCF iter  15: F=-102609.659152 eV  dr2=6.15e0  M=18.000 μB ∫|m|=18.168 μB
SCF iter  29: F=-102612.508189 eV  dr2=1.62e-6  M=18.000 μB ∫|m|=18.201 μB
SCF converged after 29 iterations
Magnetization: 18.0000 μB (202.0000 up, 184.0000 down)
Absolute magnetization: 18.1661 μB (∫|ρ↑−ρ↓|, with the PAW one-centre terms)
E sigma→0 (E₀):  -102612.508189 eV

Our DFT code, spin-polarised r²SCAN+U with U in eV of Er 2.86 (matched to HSE06), polymorph S19, seeded moments: free atoms (some lines and columns)
Crystal: 24 atoms, lattice volume = 298.162 Å³
Starting moments: Σ|m| = 9 μB on 3 of 24 sites
SCF iter   1: F=-50484.635804 eV  dr2=9.07e2  M=0.251 μB ∫|m|=1.201 μB
SCF iter   2: F=-50806.328644 eV  dr2=4.32e2  M=7.794 μB ∫|m|=8.164 μB
SCF iter  27: F=-51302.767606 eV  dr2=1.09e0  M=9.000 μB ∫|m|=9.058 μB
SCF iter  53: F=-51306.234024 eV  dr2=1.26e-6  M=9.000 μB ∫|m|=9.098 μB
SCF converged after 53 iterations
Magnetization: 9.0000 μB (101.0000 up, 92.0000 down)
Absolute magnetization: 9.0810 μB (∫|ρ↑−ρ↓|, with the PAW one-centre terms)
E sigma→0 (E₀):  -51306.234024 eV

Our DFT code, spin-polarised r²SCAN+U with U in eV of Er 2.86 (matched to HSE06), polymorph S19, seeded moments: nominal charges (some lines and columns)
Crystal: 24 atoms, lattice volume = 298.162 Å³
Starting moments: Σ|m| = 8.55 μB on 3 of 24 sites
SCF iter   1: dr2=9.04e2  M=0.237 μB ∫|m|=1.157 μB
SCF iter   2: dr2=6.19e1  M=9.000 μB ∫|m|=9.269 μB
SCF iter   9: dr2=8.16e-1  M=9.000 μB ∫|m|=9.166 μB
SCF iter  17: F=-51306.259995 eV  dr2=1.27e-7  M=9.000 μB ∫|m|=9.094 μB
SCF converged after 17 iterations
Magnetization: 9.0000 μB (101.0000 up, 92.0000 down)
Absolute magnetization: 9.0765 μB (∫|ρ↑−ρ↓|, with the PAW one-centre terms)
E sigma→0 (E₀):  -51306.259995 eV

Our DFT code, spin-polarised r²SCAN+U with U in eV of Er 2.86 (matched to HSE06), polymorph S19, seeded moments: last state (some lines and columns)
Crystal: 24 atoms, lattice volume = 298.162 Å³
Starting moments: Σ|m| = 8.87 μB on 3 of 24 sites
SCF iter   1: dr2=9.04e2  M=0.249 μB ∫|m|=1.201 μB
SCF iter   2: dr2=6.03e1  M=9.000 μB ∫|m|=9.253 μB
SCF iter   9: dr2=1.55e-2  M=9.000 μB ∫|m|=9.103 μB
SCF iter  16: F=-51306.259983 eV  dr2=1.74e-7  M=9.000 μB ∫|m|=9.094 μB
SCF converged after 16 iterations
Magnetization: 9.0000 μB (101.0000 up, 92.0000 down)
Absolute magnetization: 9.0765 μB (∫|ρ↑−ρ↓|, with the PAW one-centre terms)
E sigma→0 (E₀):  -51306.259983 eV

Our DFT code, spin-polarised r²SCAN+U with U in eV of Er 2.8 (matched to HSE06), polymorph S20, seeded moments: free atoms (some lines and columns)
Crystal: 24 atoms, lattice volume = 294.340 Å³
Starting moments: Σ|m| = 9 μB on 3 of 24 sites
SCF iter   1: F=-43366.448926 eV  dr2=8.36e3  M=1.000 μB ∫|m|=1.299 μB
SCF iter   2: F=-50878.977923 eV  dr2=4.01e2  M=9.000 μB ∫|m|=9.196 μB
SCF iter  27: F=-51305.080808 eV  dr2=3.20e-1  M=9.000 μB ∫|m|=9.121 μB
SCF iter  53: F=-51306.075570 eV  dr2=3.27e-6  M=9.000 μB ∫|m|=9.115 μB
SCF converged after 53 iterations
Magnetization: 9.0000 μB (101.0000 up, 92.0000 down)
Absolute magnetization: 9.0974 μB (∫|ρ↑−ρ↓|, with the PAW one-centre terms)
E sigma→0 (E₀):  -51306.075570 eV

Our DFT code, spin-polarised r²SCAN+U with U in eV of Er 2.8 (matched to HSE06), polymorph S20, seeded moments: nominal charges (some lines and columns)
Crystal: 24 atoms, lattice volume = 294.340 Å³
Starting moments: Σ|m| = 8.55 μB on 3 of 24 sites
SCF iter   1: dr2=8.37e3  M=0.998 μB ∫|m|=1.267 μB
SCF iter   2: dr2=6.90e3  M=0.359 μB ∫|m|=0.806 μB
SCF iter  15: F=-51305.135317 eV  dr2=9.09e-2  M=9.000 μB ∫|m|=9.133 μB
SCF iter  28: F=-51305.180044 eV  dr2=9.85e-7  M=9.000 μB ∫|m|=9.125 μB
SCF converged after 28 iterations
Magnetization: 9.0000 μB (101.0000 up, 92.0000 down)
Absolute magnetization: 9.1071 μB (∫|ρ↑−ρ↓|, with the PAW one-centre terms)
E sigma→0 (E₀):  -51305.180044 eV

Our DFT code, spin-polarised r²SCAN+U with U in eV of Er 2.8 (matched to HSE06), polymorph S20, seeded moments: last state (some lines and columns)
Crystal: 24 atoms, lattice volume = 294.340 Å³
Starting moments: Σ|m| = 8.88 μB on 3 of 24 sites
SCF iter   1: dr2=8.36e3  M=0.999 μB ∫|m|=1.290 μB
SCF iter   2: dr2=6.90e3  M=0.359 μB ∫|m|=0.827 μB
SCF iter  13: F=-51305.903001 eV  dr2=2.74e-1  M=9.000 μB ∫|m|=9.096 μB
SCF iter  25: F=-51306.034351 eV  dr2=2.54e-7  M=9.000 μB ∫|m|=9.122 μB
SCF converged after 25 iterations
Magnetization: 9.0000 μB (101.0000 up, 92.0000 down)
Absolute magnetization: 9.1046 μB (∫|ρ↑−ρ↓|, with the PAW one-centre terms)
E sigma→0 (E₀):  -51306.034351 eV

Our DFT code, spin-polarised r²SCAN+U with U in eV of Er 2.87 (matched to HSE06), polymorph S3, seeded moments: free atoms (some lines and columns)
Crystal: 24 atoms, lattice volume = 264.031 Å³
Starting moments: Σ|m| = 9 μB on 3 of 24 sites
SCF iter   1: F=-50607.603944 eV  dr2=7.65e2  M=0.429 μB ∫|m|=1.033 μB
SCF iter   2: F=-50882.677120 eV  dr2=3.55e2  M=9.000 μB ∫|m|=9.286 μB
SCF iter  26: F=-48172.169724 eV  dr2=3.03e3  M=1.000 μB ∫|m|=1.184 μB
SCF iter  51: F=-51302.580031 eV  dr2=1.19e-7  M=3.000 μB ∫|m|=5.452 μB
SCF converged after 51 iterations
Magnetization: 3.0000 μB (98.0000 up, 95.0000 down)
Absolute magnetization: 6.8195 μB (∫|ρ↑−ρ↓|, with the PAW one-centre terms)
E sigma→0 (E₀):  -51302.580031 eV

Our DFT code, spin-polarised r²SCAN+U with U in eV of Er 2.87 (matched to HSE06), polymorph S3, seeded moments: nominal charges (some lines and columns)
Crystal: 24 atoms, lattice volume = 264.031 Å³
Starting moments: Σ|m| = 8.55 μB on 3 of 24 sites
SCF iter   1: dr2=7.65e2  M=0.410 μB ∫|m|=0.983 μB
SCF iter   2: dr2=5.08e1  M=9.000 μB ∫|m|=9.242 μB
SCF iter   9: dr2=6.25e-2  M=9.000 μB ∫|m|=9.102 μB
SCF iter  16: F=-51306.463553 eV  dr2=1.12e-7  M=9.000 μB ∫|m|=9.085 μB
SCF converged after 16 iterations
Magnetization: 9.0000 μB (101.0000 up, 92.0000 down)
Absolute magnetization: 9.0671 μB (∫|ρ↑−ρ↓|, with the PAW one-centre terms)
E sigma→0 (E₀):  -51306.463553 eV

Our DFT code, spin-polarised r²SCAN+U with U in eV of Er 2.87 (matched to HSE06), polymorph S3, seeded moments: last state (some lines and columns)
Crystal: 24 atoms, lattice volume = 264.031 Å³
Starting moments: Σ|m| = 8.85 μB on 3 of 24 sites
SCF iter   1: dr2=7.67e2  M=0.423 μB ∫|m|=1.004 μB
SCF iter   2: dr2=4.99e1  M=9.000 μB ∫|m|=9.224 μB
SCF iter   9: dr2=1.43e-2  M=9.000 μB ∫|m|=9.078 μB
SCF iter  16: F=-51306.463549 eV  dr2=5.08e-6  M=9.000 μB ∫|m|=9.085 μB
SCF converged after 16 iterations
Magnetization: 9.0000 μB (101.0000 up, 92.0000 down)
Absolute magnetization: 9.0671 μB (∫|ρ↑−ρ↓|, with the PAW one-centre terms)
E sigma→0 (E₀):  -51306.463549 eV

Our DFT code, spin-polarised r²SCAN+U with U in eV of Er 2.87 (matched to HSE06), polymorph S48, seeded moments: free atoms (some lines and columns)
Crystal: 48 atoms, lattice volume = 610.865 Å³
Starting moments: Σ|m| = 18 μB on 6 of 48 sites
SCF iter   1: F=-100716.879909 eV  dr2=2.08e3  M=0.999 μB ∫|m|=3.356 μB
SCF iter   2: F=-101171.827462 eV  dr2=1.29e3  M=23.500 μB ∫|m|=23.714 μB
SCF iter  42: F=-102174.291571 eV  dr2=3.69e2  M=16.000 μB ∫|m|=16.242 μB
SCF iter  82: F=-102611.828315 eV  dr2=2.34e-7  M=18.000 μB ∫|m|=18.206 μB
SCF converged after 82 iterations
Magnetization: 18.0000 μB (202.0000 up, 184.0000 down)
Absolute magnetization: 18.1714 μB (∫|ρ↑−ρ↓|, with the PAW one-centre terms)
E sigma→0 (E₀):  -102611.828315 eV

Our DFT code, spin-polarised r²SCAN+U with U in eV of Er 2.87 (matched to HSE06), polymorph S48, seeded moments: nominal charges (some lines and columns)
Crystal: 48 atoms, lattice volume = 610.865 Å³
Starting moments: Σ|m| = 17.1 μB on 6 of 48 sites
SCF iter   1: dr2=2.07e3  M=0.895 μB ∫|m|=3.166 μB
SCF iter   2: dr2=6.67e2  M=18.494 μB ∫|m|=19.256 μB
SCF iter  13: F=-102599.873699 eV  dr2=3.40e0  M=18.000 μB ∫|m|=18.218 μB
SCF iter  24: F=-102611.993261 eV  dr2=2.99e-8  M=18.000 μB ∫|m|=18.182 μB
SCF converged after 24 iterations
Magnetization: 18.0000 μB (202.0000 up, 184.0000 down)
Absolute magnetization: 18.1475 μB (∫|ρ↑−ρ↓|, with the PAW one-centre terms)
E sigma→0 (E₀):  -102611.993261 eV

Our DFT code, spin-polarised r²SCAN+U with U in eV of Er 2.87 (matched to HSE06), polymorph S48, seeded moments: last state (some lines and columns)
Crystal: 48 atoms, lattice volume = 610.865 Å³
Starting moments: Σ|m| = 17.7 μB on 6 of 48 sites
SCF iter   1: dr2=2.08e3  M=0.969 μB ∫|m|=3.294 μB
SCF iter   2: dr2=6.80e2  M=18.698 μB ∫|m|=19.313 μB
SCF iter  14: F=-102611.458712 eV  dr2=1.29e0  M=18.000 μB ∫|m|=18.165 μB
SCF iter  26: F=-102611.993216 eV  dr2=3.67e-6  M=18.000 μB ∫|m|=18.182 μB
SCF converged after 26 iterations
Magnetization: 18.0000 μB (202.0000 up, 184.0000 down)
Absolute magnetization: 18.1476 μB (∫|ρ↑−ρ↓|, with the PAW one-centre terms)
E sigma→0 (E₀):  -102611.993216 eV

Our DFT code, spin-polarised r²SCAN+U with U in eV of Er 2.87 (matched to HSE06), polymorph S80, seeded moments: free atoms (some lines and columns)
Crystal: 48 atoms, lattice volume = 602.704 Å³
Starting moments: Σ|m| = 18 μB on 6 of 48 sites
SCF iter   1: F=-100903.791555 eV  dr2=1.87e3  M=1.318 μB ∫|m|=2.932 μB
SCF iter   2: F=-101524.278042 eV  dr2=9.53e2  M=20.479 μB ∫|m|=20.856 μB
SCF iter  24: F=-101846.665178 eV  dr2=6.79e2  M=18.000 μB ∫|m|=18.139 μB
SCF iter  47: F=-102609.909421 eV  dr2=3.00e-8  M=-2.000 μB ∫|m|=16.357 μB
SCF converged after 47 iterations
Magnetization: -2.0000 μB (192.0000 up, 194.0000 down)
Absolute magnetization: 16.9987 μB (∫|ρ↑−ρ↓|, with the PAW one-centre terms)
E sigma→0 (E₀):  -102609.909421 eV

Our DFT code, spin-polarised r²SCAN+U with U in eV of Er 2.87 (matched to HSE06), polymorph S80, seeded moments: nominal charges (some lines and columns)
Crystal: 48 atoms, lattice volume = 602.704 Å³
Starting moments: Σ|m| = 17.1 μB on 6 of 48 sites
SCF iter   1: dr2=1.87e3  M=1.256 μB ∫|m|=2.786 μB
SCF iter   2: dr2=5.59e2  M=18.000 μB ∫|m|=18.797 μB
SCF iter  11: F=-102598.922612 eV  dr2=6.53e0  M=18.000 μB ∫|m|=18.228 μB
SCF iter  20: F=-102611.830602 eV  dr2=8.60e-8  M=18.000 μB ∫|m|=18.180 μB
SCF converged after 20 iterations
Magnetization: 18.0000 μB (202.0000 up, 184.0000 down)
Absolute magnetization: 18.1451 μB (∫|ρ↑−ρ↓|, with the PAW one-centre terms)
E sigma→0 (E₀):  -102611.830602 eV

Our DFT code, spin-polarised r²SCAN+U with U in eV of Er 2.87 (matched to HSE06), polymorph S80, seeded moments: last state (some lines and columns)
Crystal: 48 atoms, lattice volume = 602.704 Å³
Starting moments: Σ|m| = 17.7 μB on 6 of 48 sites
SCF iter   1: dr2=1.88e3  M=1.306 μB ∫|m|=2.891 μB
SCF iter   2: dr2=5.98e2  M=18.000 μB ∫|m|=18.831 μB
SCF iter  13: F=-102611.357655 eV  dr2=1.14e0  M=18.000 μB ∫|m|=18.157 μB
SCF iter  25: F=-102611.830562 eV  dr2=7.82e-7  M=18.000 μB ∫|m|=18.180 μB
SCF converged after 25 iterations
Magnetization: 18.0000 μB (202.0000 up, 184.0000 down)
Absolute magnetization: 18.1451 μB (∫|ρ↑−ρ↓|, with the PAW one-centre terms)
E sigma→0 (E₀):  -102611.830562 eV
